# Searches of neighbouring compositions: Sr5Ge2Cl2

DFT here is VASP in r²SCAN+rVV10. “The potential” is a learned interatomic potential.

Sr5Ge3Cl, as DFT relaxed it:
P-1; a 8.130, b 8.303, c 8.514, α 86.1, β 72.8, γ 89.7
Sr 2i 0.905 0.711 0.232
Sr 2i 0.418 0.853 0.221
Sr 2i 0.749 0.660 0.772
Sr 1b 0.000 0.000 0.500
Sr 2i 0.762 0.186 0.237
Sr 1h 0.500 0.500 0.500
Ge 2i 0.389 0.116 0.490
Ge 2i 0.133 0.032 0.070
Ge 2i 0.119 0.610 0.498
Cl 2i 0.626 0.515 0.131
Sr has 6 Ge/Cl at 3.00–3.85 Å; Ge–Ge contacts of 2.66 Å.

The relaxation of Sr5Ge3Cl on the coarser k-mesh, printed by the script:
step   energy/eV  volume/Å³  force/(eV/Å)  pressure/GPa  cycles
   1  -306.73665    544.023        0.1306         0.309      12
   2  -306.72914    554.976        0.1238        -0.407      17
   3  -306.74631    547.734        0.0181         0.006      26

VASP's OSZICAR for Sr5Ge3Cl, on the final 3×3×3 k-mesh:
       N       E                     dE             d eps       ncg     rms          rms(c)
DAV:   1    -0.306948756795E+03   -0.30695E+03   -0.70649E+00  4328   0.145E+01    0.428E+01
DAV:   2    -0.306813612640E+03    0.13514E+00   -0.52676E-01  4696   0.538E+00    0.247E+01
DAV:   3    -0.306803993725E+03    0.96189E-02   -0.43488E-01  4648   0.294E+00    0.377E+00
DAV:   4    -0.306793715450E+03    0.10278E-01   -0.10021E-01  4920   0.224E+00    0.254E+00
DAV:   5    -0.306795022322E+03   -0.13069E-02   -0.84637E-03  5736   0.384E-01    0.104E+00
DAV:   6    -0.306794702340E+03    0.31998E-03   -0.16900E-03  5032   0.143E-01    0.412E-01
DAV:   7    -0.306794680261E+03    0.22079E-04   -0.21555E-04  4960   0.764E-02    0.443E-02
DAV:   8    -0.306794677219E+03    0.30419E-05   -0.13946E-05  3200   0.138E-02
   1 F= -.30679468E+03 E0= -.30679448E+03  d E =-.391157E-03

Sr5Ge2Cl4, as DFT relaxed it:
P21/c; a 8.883, b 8.143, c 8.143, α 90.0, β 90.1, γ 90.0
Sr 4e 0.244 0.170 0.169
Sr 2d 0.500 0.500 0.000
Sr 4e 0.245 0.830 0.829
Ge 4e 0.500 0.884 0.116
Cl 4e 0.999 0.860 0.140
Cl 4e 0.184 0.000 0.499
Sr has 6 or 8 Ge/Cl at 2.80–3.35 Å; Ge–Ge contacts of 2.68 Å.

The relaxation of Sr5Ge2Cl4 on the coarser k-mesh, printed by the script:
step   energy/eV  volume/Å³  force/(eV/Å)  pressure/GPa  cycles
   1  -337.25977    582.873         0.143         0.489       8
   2  -337.26141    594.608        0.1359        -0.292      13
   3    -337.274    588.988        0.0055         0.055      14

VASP's OSZICAR for Sr5Ge2Cl4, on the final 3×3×3 k-mesh:
       N       E                     dE             d eps       ncg     rms          rms(c)
DAV:   1    -0.337372576690E+03   -0.33737E+03   -0.67860E+00  3248   0.123E+01    0.357E+01
DAV:   2    -0.337313628376E+03    0.58948E-01   -0.42789E-01  3912   0.421E+00    0.208E+01
DAV:   3    -0.337308557124E+03    0.50713E-02   -0.28093E-01  3784   0.214E+00    0.335E+00
DAV:   4    -0.337302122454E+03    0.64347E-02   -0.67316E-02  4168   0.152E+00    0.232E+00
DAV:   5    -0.337303020273E+03   -0.89782E-03   -0.47043E-03  4400   0.256E-01    0.119E+00
DAV:   6    -0.337302858644E+03    0.16163E-03   -0.94849E-04  3792   0.109E-01    0.378E-01
DAV:   7    -0.337302835134E+03    0.23510E-04   -0.12226E-04  3448   0.531E-02    0.686E-02
DAV:   8    -0.337302832335E+03    0.27989E-05   -0.59108E-06  2136   0.149E-02
   1 F= -.33730283E+03 E0= -.33730283E+03  d E =-.315797E-11

Sr5GeCl6, as DFT relaxed it:
Ima2; a 8.273, b 21.316, c 7.954, α 90.0, β 90.0, γ 90.0
Sr 8c 0.521 0.710 0.627
Sr 8c 0.503 0.899 0.565
Sr 4b 0.250 0.509 0.553
Ge 4b 0.750 0.694 0.933
Cl 4b 0.250 0.632 0.788
Cl 8c 0.519 0.910 0.940
Cl 4b 0.250 0.503 0.167
Cl 4a 0.500 0.500 0.812
Cl 4b 0.250 0.697 0.211
Sr has 5 to 8 Ge/Cl at 2.92–3.22 Å.

The relaxation of Sr5GeCl6 on the coarser k-mesh, printed by the script:
step   energy/eV  volume/Å³  force/(eV/Å)  pressure/GPa  cycles
   1  -347.18311    695.657        0.0525         0.387       8
   2  -347.16965    709.659         0.082        -0.301      12
   3    -347.182    704.628        0.1279        -0.157      22
   4   -347.1852    701.812        0.1031        -0.069      14
   5  -347.19283    701.341        0.0177         0.014      15

VASP's OSZICAR for Sr5GeCl6, on the final 3×3×2 k-mesh:
       N       E                     dE             d eps       ncg     rms          rms(c)
DAV:   1    -0.347215237392E+03   -0.34722E+03   -0.59583E+00  2912   0.111E+01    0.350E+01
DAV:   2    -0.347207785128E+03    0.74523E-02   -0.37809E-01  4240   0.382E+00    0.212E+01
DAV:   3    -0.347205912512E+03    0.18726E-02   -0.14767E-01  3680   0.184E+00    0.470E+00
DAV:   4    -0.347203366473E+03    0.25460E-02   -0.48251E-02  4040   0.114E+00    0.259E+00
DAV:   5    -0.347203266069E+03    0.10040E-03   -0.38882E-03  4000   0.232E-01    0.221E-01
DAV:   6    -0.347203235066E+03    0.31003E-04   -0.54225E-04  3816   0.792E-02    0.507E-01
DAV:   7    -0.347203209030E+03    0.26036E-04   -0.94984E-05  3608   0.465E-02    0.333E-02
DAV:   8    -0.347203209590E+03   -0.55962E-06   -0.27787E-05  2760   0.174E-02
   1 F= -.34720321E+03 E0= -.34720321E+03  d E =-.635632E-17

Sr7Ge2Cl6, as DFT relaxed it:
P1; a 8.618, b 9.385, c 11.708, α 77.3, β 79.6, γ 81.0
Sr 0.641 0.093 0.793
Sr 0.324 0.910 0.178
Sr 0.223 0.395 0.037
Sr 0.728 0.609 0.950
Sr 0.109 0.746 0.529
Sr 0.859 0.262 0.446
Sr 0.539 0.529 0.636
Sr 0.830 0.722 0.260
Sr 0.426 0.472 0.334
Sr 0.140 0.275 0.712
Sr 0.278 0.075 0.448
Sr 0.687 0.931 0.519
Sr 0.204 0.851 0.834
Sr 0.770 0.148 0.132
Ge 0.983 0.019 0.663
Ge 0.476 0.760 0.409
Ge 0.983 0.982 0.308
Ge 0.489 0.241 0.561
Cl 0.892 0.512 0.607
Cl 0.421 0.208 0.198
Cl 0.007 0.674 0.024
Cl 0.557 0.785 0.768
Cl 0.953 0.338 0.942
Cl 0.569 0.367 0.901
Cl 0.096 0.458 0.303
Cl 0.741 0.441 0.197
Cl 0.221 0.559 0.773
Cl 0.296 0.091 0.931
Cl 0.666 0.910 0.041
Cl 0.391 0.640 0.068
Sr has 5 to 8 Ge/Cl at 2.87–3.59 Å.

The relaxation of Sr7Ge2Cl6 on the coarser k-mesh, printed by the script:
step   energy/eV  volume/Å³  force/(eV/Å)  pressure/GPa  cycles
   1  -455.84516    897.724        0.1146         0.239      11
   2  -455.82448    915.795        0.1164        -0.404      14
   3   -455.8597    901.884         0.031         0.017      15

VASP's OSZICAR for Sr7Ge2Cl6, on the final 3×3×2 k-mesh:
       N       E                     dE             d eps       ncg     rms          rms(c)
DAV:   1    -0.456356685092E+03   -0.45636E+03   -0.10411E+01  4288   0.144E+01    0.402E+01
DAV:   2    -0.456069517769E+03    0.28717E+00   -0.15948E+00  4920   0.550E+00    0.268E+01
DAV:   3    -0.455942603085E+03    0.12691E+00   -0.10745E+00  4352   0.448E+00    0.946E+00
DAV:   4    -0.455932533889E+03    0.10069E-01   -0.39801E-01  4680   0.258E+00    0.499E+00
DAV:   5    -0.455928284566E+03    0.42493E-02   -0.43949E-02  5184   0.791E-01    0.519E-01
DAV:   6    -0.455928419964E+03   -0.13540E-03   -0.70851E-03  5240   0.305E-01    0.621E-01
DAV:   7    -0.455928109972E+03    0.30999E-03   -0.25789E-03  4656   0.170E-01    0.177E-01
DAV:   8    -0.455928143530E+03   -0.33558E-04   -0.40726E-04  5392   0.880E-02    0.894E-02
DAV:   9    -0.455928150279E+03   -0.67484E-05   -0.84020E-05  4072   0.348E-02
   1 F= -.45592815E+03 E0= -.45592815E+03  d E =-.309221E-18

SrGe, as DFT relaxed it:
Cmcm; a 4.808, b 11.319, c 4.176, α 90.0, β 90.0, γ 90.0
Sr 4c 0.500 0.637 0.250
Ge 4c 0.500 0.930 0.250
Sr has 7 Ge at 3.27–3.36 Å; Ge–Ge contacts of 2.63 Å.

The relaxation of SrGe on the coarser k-mesh, printed by the script:
step  energy/eV  volume/Å³  force/(eV/Å)  pressure/GPa  cycles
   1  -68.92735    115.251        0.2032        -0.467      10
   2  -68.92884    112.961         0.172         0.305      13
   3  -68.94546     114.15        0.0758         0.105      11
   4  -68.93513    116.328        0.1831        -0.573      11
   5  -68.95004    114.644        0.0052        -0.035      12
   6  -68.95016    114.497        0.0009         0.046      15
   7  -68.95821    114.497        0.1806        -0.168      10
   8  -68.95715    112.222        0.1785         0.727      11
   9    -68.973    113.508        0.0652         0.041      14
  10  -68.97596    113.655        0.0079         0.023      14

VASP's OSZICAR for SrGe, on the final 8×8×6 k-mesh:
       N       E                     dE             d eps       ncg     rms          rms(c)
DAV:   1    -0.690051848555E+02   -0.69005E+02   -0.12475E+00 11930   0.114E+01    0.215E+01
DAV:   2    -0.689795826327E+02    0.25602E-01   -0.98743E-02 13546   0.430E+00    0.136E+01
DAV:   3    -0.689814420844E+02   -0.18595E-02   -0.70247E-02 13896   0.232E+00    0.454E+00
DAV:   4    -0.689772079721E+02    0.42341E-02   -0.23271E-02 13714   0.180E+00    0.226E+00
DAV:   5    -0.689774721170E+02   -0.26414E-03   -0.14636E-03 13586   0.253E-01    0.413E-01
DAV:   6    -0.689774600828E+02    0.12034E-04   -0.14603E-04 14322   0.146E-01    0.687E-02
DAV:   7    -0.689774428115E+02    0.17271E-04   -0.23051E-05 11090   0.492E-02    0.446E-02
DAV:   8    -0.689774452970E+02   -0.24855E-05   -0.45300E-06 11280   0.274E-02    0.542E-02
DAV:   9    -0.689774432381E+02    0.20589E-05   -0.26575E-07  6492   0.567E-03    0.210E-02
DAV:  10    -0.689774429260E+02    0.31209E-06   -0.13586E-07  6432   0.422E-03
   1 F= -.68977443E+02 E0= -.68975685E+02  d E =-.351514E-02

Sr5Ge3, as DFT relaxed it:
I4/mcm; a 8.107, b 8.107, c 15.758, α 90.0, β 90.0, γ 90.0
Sr 16l 0.321 0.821 0.360
Sr 4c 0.000 0.000 0.500
Ge 8h 0.387 0.113 0.500
Ge 4a 0.500 0.500 0.250
Sr has 4 or 5 Ge at 3.25–3.45 Å; Ge–Ge contacts of 2.59 Å.

The relaxation of Sr5Ge3 on the coarser k-mesh, printed by the script:
step   energy/eV  volume/Å³  force/(eV/Å)  pressure/GPa  cycles
   1  -287.02375    526.655        0.0266        -0.493       8
   2  -287.03807    516.192        0.0306         0.117      24
   3  -287.04048    517.831        0.0048         0.029      14

VASP's OSZICAR for Sr5Ge3, on the final 5×5×4 k-mesh:
       N       E                     dE             d eps       ncg     rms          rms(c)
DAV:   1    -0.287133081826E+03   -0.28713E+03   -0.68468E+00  8692   0.196E+01    0.439E+01
DAV:   2    -0.287040255592E+03    0.92826E-01   -0.65650E-01 10492   0.658E+00    0.286E+01
DAV:   3    -0.287058233565E+03   -0.17978E-01   -0.36922E-01  9676   0.424E+00    0.113E+01
DAV:   4    -0.287038577896E+03    0.19656E-01   -0.14150E-01 10732   0.302E+00    0.475E+00
DAV:   5    -0.287040144921E+03   -0.15670E-02   -0.11887E-02 12396   0.662E-01    0.110E+00
DAV:   6    -0.287039858048E+03    0.28687E-03   -0.11566E-03 11036   0.260E-01    0.183E-01
DAV:   7    -0.287039817444E+03    0.40604E-04   -0.22422E-04 11668   0.801E-02    0.201E-01
DAV:   8    -0.287039818629E+03   -0.11850E-05   -0.18539E-05  7876   0.368E-02
   1 F= -.28703982E+03 E0= -.28702758E+03  d E =-.244796E-01

Sr, as DFT relaxed it:
Fm-3m; a 6.056, b 6.056, c 6.056, α 90.0, β 90.0, γ 90.0
Sr 4a 0.000 0.000 0.000
Sr has 12 neighbours at 4.28 Å.

The relaxation of Sr on the coarser k-mesh, printed by the script:
step  energy/eV  volume/Å³  force/(eV/Å)  pressure/GPa  cycles
   1  -19.51984     55.835             0        -0.067       8
   2  -19.51964     54.726             0         0.187      13
   3  -19.51996     55.526             0         0.003      11

VASP's OSZICAR for Sr, on the final 10×10×10 k-mesh:
       N       E                     dE             d eps       ncg     rms          rms(c)
DAV:   1    -0.195517616898E+02   -0.19552E+02   -0.42017E-01  3008   0.200E+00    0.199E+01
DAV:   2    -0.195495882907E+02    0.21734E-02   -0.92742E-03  4304   0.381E-01    0.109E+01
DAV:   3    -0.195501326058E+02   -0.54432E-03   -0.15629E-02  3024   0.406E-01    0.152E+00
DAV:   4    -0.195501360163E+02   -0.34105E-05   -0.87573E-03  3072   0.308E-01    0.368E+00
DAV:   5    -0.195497745599E+02    0.36146E-03   -0.19802E-03  3008   0.146E-01    0.318E-02
DAV:   6    -0.195497784115E+02   -0.38516E-05   -0.10422E-05  4400   0.118E-02    0.154E-01
DAV:   7    -0.195497792740E+02   -0.86249E-06   -0.54595E-06  3072   0.816E-03    0.130E-02
DAV:   8    -0.195497792295E+02    0.44549E-07   -0.28457E-08  3392   0.665E-04
   1 F= -.19549779E+02 E0= -.19545484E+02  d E =-.858994E-02

The lowest states of the two searches for Sr2GeCl, in the potential:
group  atoms  Å³/atom  meV/atom
C2/m       8    31.09       0.0
C2/m       8    31.09       0.0
P21/c     16    29.60       0.7
P21/c     16    29.60       0.7
C2/c      16    29.61       1.3
C2/c      16    29.61       1.3
P-1       24    29.68       2.0
P-1       24    29.68       2.0
Fdd2      16    29.88       4.5
P21/c     16    29.44       4.9
P21/c     16    29.44       4.9
P-1       32    29.75      11.0

The lowest of them:
C2/m; a 14.179, b 4.566, c 7.861, α 90.0, β 102.2, γ 90.0
Sr 4i 0.753 0.500 0.777
Sr 4i 0.989 0.500 0.218
Ge 4i 0.601 0.500 0.039
Cl 4i 0.647 0.000 0.543
Sr has 6 Ge/Cl at 2.97–3.28 Å.

The lowest states of the two searches for Sr5Ge3Cl, in the potential:
group  atoms  Å³/atom  meV/atom
P-1       18    30.22       0.0
P-1       18    30.22       0.0
P21/m     36    30.21       2.7
P1        36    30.19      12.0
P1        36    30.19      12.0
P1        36    30.36      18.0
Aea2      18    30.20      24.0
Aea2      18    30.18      24.0
P-1       18    29.96      25.1
P-1       18    29.95      25.1
C2        18    30.36      28.6
C2/m      18    29.82      29.9

The lowest of them:
P-1; a 8.104, b 8.301, c 8.489, α 85.8, β 72.8, γ 89.6
Sr 2i 0.906 0.712 0.233
Sr 2i 0.418 0.854 0.222
Sr 2i 0.750 0.660 0.772
Sr 1b 0.000 0.000 0.500
Sr 2i 0.761 0.186 0.237
Sr 1h 0.500 0.500 0.500
Ge 2i 0.389 0.118 0.489
Ge 2i 0.132 0.034 0.070
Ge 2i 0.120 0.612 0.499
Cl 2i 0.626 0.516 0.131
Sr has 6 Ge/Cl at 2.99–3.83 Å; Ge–Ge contacts of 2.68–2.69 Å.

The lowest states of the two searches for Sr3GeCl, in the potential:
group  atoms  Å³/atom  meV/atom
P1        20    33.46       0.0
P1        20    33.63       4.7
P1        20    33.58       8.5
P1        40    33.85      10.3
P1        20    33.34      11.5
P1        40    34.41      12.5
P21/m     10    34.94      29.8
P-1       20    34.19      30.7
P1        20    35.36      31.3
P1        30    34.39      32.5
P21/m     10    35.24      33.3
C2/c      20    35.30      34.0

The lowest of them:
P1; a 7.738, b 8.505, c 11.488, α 69.4, β 86.5, γ 71.3
Sr 0.478 0.249 0.703
Sr 0.390 0.777 0.197
Sr 0.940 0.174 0.126
Sr 0.995 0.480 0.306
Sr 0.888 0.901 0.951
Sr 0.982 0.475 0.779
Sr 0.066 0.098 0.616
Sr 0.036 0.788 0.458
Sr 0.413 0.212 0.080
Sr 0.486 0.734 0.862
Sr 0.573 0.193 0.396
Sr 0.568 0.735 0.499
Ge 0.225 0.064 0.912
Ge 0.754 0.883 0.231
Ge 0.746 0.895 0.672
Ge 0.223 0.079 0.344
Cl 0.677 0.326 0.885
Cl 0.579 0.465 0.128
Cl 0.293 0.634 0.701
Cl 0.051 0.515 0.023
Sr has 3 to 6 Ge/Cl at 2.93–3.65 Å.

The lowest states of the two searches for Sr5Ge2Cl, in the potential:
group  atoms  Å³/atom  meV/atom
C2/c      16    33.30       0.0
C2/c      16    33.30       0.0
P21/c     32    34.67       8.7
P1        48    34.21       9.4
P1        48    34.21       9.6
Pc        16    34.75       9.6
Pc        16    34.74       9.6
P1        32    34.84      10.7
P1        32    33.83      12.0
P1        16    35.10      13.4
P1        16    35.10      13.4
P1        32    33.83      14.1

The lowest of them:
C2/c; a 17.508, b 7.220, c 8.485, α 90.0, β 96.6, γ 90.0
Sr 8f 0.414 0.115 0.084
Sr 8f 0.285 0.590 0.185
Sr 4e 0.000 0.074 0.250
Ge 8f 0.392 0.287 0.423
Cl 4c 0.250 0.750 0.500
Sr has 4 or 5 Ge/Cl at 2.94–3.64 Å.

The lowest states of the two searches for Sr2GeCl2, in the potential:
group  atoms  Å³/atom  meV/atom
Pnma      20    27.02       0.0
Pnma      20    27.95       4.8
C2/c      20    26.86       7.1
Pnma      20    27.51      15.4
P21       20    28.20      16.6
P21/m     10    29.01      19.0
P21/m     10    29.01      19.0
P-1       20    27.68      20.0
P21/m     20    29.04      20.2
P21/m     30    29.05      20.4
P-1       40    27.50      25.4
P21/m     10    29.01      26.7

The lowest of them:
Pnma; a 12.953, b 4.090, c 10.200, α 90.0, β 90.0, γ 90.0
Sr 4c 0.485 0.750 0.220
Sr 4c 0.214 0.750 0.975
Ge 4c 0.963 0.750 0.937
Cl 4c 0.740 0.250 0.738
Cl 4c 0.609 0.750 0.971
Sr has 7 or 8 Ge/Cl at 2.95–3.51 Å; Ge–Ge contacts of 2.60 Å.

The lowest states of the two searches for Sr3Ge2Cl2, in the potential:
group  atoms  Å³/atom  meV/atom
P21/m     14    27.77       0.0
P21/m     14    27.78       0.0
Cm        28    28.63      10.1
Cm        14    28.75      11.7
Cm        28    28.50      12.8
Cm        42    28.44      13.3
C2/m      14    28.14      15.5
Cm        42    28.58      15.8
Cm        42    28.65      17.3
P-1       14    29.00      17.6
Pm        14    27.62      20.9
Cm        14    28.84      21.7

The lowest of them:
P21/m; a 8.906, b 4.126, c 11.024, α 90.0, β 106.3, γ 90.0
Sr 2e 0.134 0.250 0.266
Sr 2e 0.742 0.750 0.091
Sr 2e 0.328 0.750 0.596
Ge 2e 0.945 0.750 0.426
Ge 2e 0.091 0.750 0.033
Cl 2e 0.594 0.250 0.636
Cl 2e 0.471 0.750 0.860
Sr has 7 or 8 Ge/Cl at 2.83–3.65 Å; Ge–Ge contacts of 2.60–2.64 Å.

The lowest states of the two searches for Sr5Ge2Cl4, in the potential:
group  atoms  Å³/atom  meV/atom
P21/c     22    26.49       0.0
P-1       22    28.30      41.0
P21/m     22    29.70      52.6
C2/m      11    27.94      53.4
P-1       22    29.55      54.0
P-1       22    28.34      56.2
P-1       22    28.20      56.3
P-1       22    29.83      57.0
C2/c      22    30.27      59.4
P-1       22    30.27      59.4
P1        22    31.76      62.5
Cc        22    31.82      67.9

The lowest of them:
P21/c; a 8.846, b 8.118, c 8.117, α 90.0, β 90.3, γ 90.0
Sr 4e 0.245 0.170 0.168
Sr 2d 0.500 0.500 0.000
Sr 4e 0.245 0.830 0.828
Ge 4e 0.500 0.882 0.118
Cl 4e 0.998 0.859 0.140
Cl 4e 0.184 0.999 0.498
Sr has 6 or 8 Ge/Cl at 2.80–3.36 Å; Ge–Ge contacts of 2.70 Å.

The lowest states of the two searches for Sr7Ge2Cl6, in the potential:
group  atoms  Å³/atom  meV/atom
P1        30    29.92       0.0
C2/m      15    32.37       1.3
C2/m      15    32.37       1.3
P1        30    29.97       4.1
Pm        15    30.29       6.1
P-1       15    31.01       6.8
P-1       15    31.02       6.8
Fm-3m     15    31.89       8.1
Fm-3m     15    31.89       8.1
P-1       30    31.45      11.2
C2/m      15    30.96      12.8
C2/m      15    30.74      16.2

The lowest of them:
P1; a 8.586, b 9.380, c 11.687, α 77.6, β 79.8, γ 81.0
Sr 0.640 0.093 0.793
Sr 0.325 0.910 0.178
Sr 0.225 0.396 0.035
Sr 0.725 0.609 0.951
Sr 0.111 0.744 0.529
Sr 0.858 0.264 0.448
Sr 0.540 0.528 0.636
Sr 0.832 0.723 0.259
Sr 0.424 0.473 0.334
Sr 0.140 0.274 0.714
Sr 0.278 0.074 0.448
Sr 0.688 0.931 0.519
Sr 0.202 0.850 0.836
Sr 0.771 0.149 0.133
Ge 0.982 0.017 0.662
Ge 0.478 0.760 0.409
Ge 0.985 0.982 0.311
Ge 0.488 0.241 0.561
Cl 0.896 0.509 0.606
Cl 0.422 0.209 0.197
Cl 0.006 0.673 0.023
Cl 0.557 0.784 0.768
Cl 0.953 0.339 0.943
Cl 0.569 0.368 0.900
Cl 0.095 0.457 0.299
Cl 0.737 0.443 0.197
Cl 0.223 0.558 0.774
Cl 0.299 0.092 0.931
Cl 0.664 0.909 0.040
Cl 0.389 0.642 0.068
Sr has 5 to 8 Ge/Cl at 2.86–3.54 Å.

The lowest states of the two searches for Sr5GeCl6, in the potential:
group  atoms  Å³/atom  meV/atom
Ima2      24    28.99       0.0
Cm        24    28.83       0.1
Cm        24    28.83       0.1
Cc        24    28.61       2.0
Cc        24    28.61       2.0
P-1       24    29.44       7.0
P-1       24    29.43       7.0
P-1       12    29.25      10.1
P-1       12    29.25      10.1
P1        24    29.63      10.9
P-1       24    29.76      14.4
P1        24    30.02      15.0

The lowest of them:
Ima2; a 8.262, b 21.232, c 7.931, α 90.0, β 90.0, γ 90.0
Sr 8c 0.522 0.210 0.628
Sr 8c 0.502 0.399 0.566
Sr 4b 0.250 0.009 0.554
Ge 4b 0.750 0.194 0.934
Cl 4b 0.250 0.132 0.788
Cl 8c 0.518 0.410 0.940
Cl 4b 0.250 0.004 0.168
Cl 4a 0.500 0.000 0.812
Cl 4b 0.250 0.197 0.206
Sr has 5 to 8 Ge/Cl at 2.92–3.21 Å.

The lowest states of the two searches for Sr3Ge, in the potential:
group  atoms  Å³/atom  meV/atom
C2/m      16    39.96       0.0
P-1       16    40.45       0.1
P-1       16    40.45       0.1
P-1       16    40.18       6.8
P-1       16    40.17       6.8
P-1       16    40.73       7.4
Cc        16    39.97       7.4
P-1       16    40.74       7.4
P-1       48    40.86       8.9
Pnma      16    38.81      11.2
Pnma      16    38.81      11.2
P-1       48    40.89      15.5

The lowest of them:
C2/m; a 9.520, b 14.004, c 9.592, α 90.0, β 90.3, γ 90.0
Sr 4i 0.810 0.000 0.443
Sr 8j 0.823 0.127 0.056
Sr 8j 0.401 0.728 0.687
Sr 4i 0.432 0.000 0.207
Ge 4i 0.920 0.000 0.773
Ge 4g 0.500 0.817 0.000
Sr has 2 to 4 Ge at 3.20–3.43 Å.

The lowest states of the two searches for SrCl, in the potential:
group  atoms  Å³/atom  meV/atom
P1        24    33.94       0.0
P21       24    33.91       0.8
P21/m     24    33.65       0.9
P-1       24    33.55       3.6
Pbcm      24    35.10       4.9
P1        24    33.66       6.5
P1        24    33.66       8.8
Pc        24    35.34      31.2
P1        24    35.06      32.5
P1        36    36.29      33.2
P1        36    35.12      33.5
Pc        24    35.97      36.5

The lowest of them:
P1; a 4.295, b 7.592, c 25.001, α 90.2, β 92.5, γ 90.0
Sr 0.095 0.298 0.068
Sr 0.074 0.840 0.866
Sr 0.546 0.832 0.714
Sr 0.666 0.323 0.255
Sr 0.252 0.325 0.608
Sr 0.147 0.811 0.165
Sr 0.605 0.823 0.016
Sr 0.537 0.330 0.925
Sr 0.962 0.355 0.783
Sr 0.189 0.819 0.345
Sr 0.735 0.825 0.527
Sr 0.210 0.320 0.432
Cl 0.146 0.432 0.178
Cl 0.667 0.721 0.259
Cl 0.693 0.110 0.363
Cl 0.258 0.943 0.603
Cl 0.231 0.567 0.520
Cl 0.705 0.612 0.412
Cl 0.772 0.188 0.681
Cl 0.165 0.061 0.251
Cl 0.183 0.443 0.323
Cl 0.752 0.591 0.628
Cl 0.734 0.226 0.523
Cl 0.217 0.949 0.455
Sr has 0 to 9 Cl at 2.86–3.29 Å. Such a cell may have separated into a metal and a compound, so its energy needn't be one phase's.

The lowest states of the two searches for Sr2Ge, in the potential:
group  atoms  Å³/atom  meV/atom
Pnma      12    33.10       0.0
Pnma      12    33.10       0.0
Fm-3m      3    36.89      16.1
Fm-3m      3    36.90      16.1
Pbcn      48    33.18      17.3
Pbcn      48    33.18      17.3
Cm        36    32.86      22.5
Cm        36    32.87      22.5
P1        54    32.88      27.5
C2/c      48    33.11      30.4
P21/m     18    33.43      30.7
P1        48    32.95      30.9

The lowest of them:
Pnma; a 8.098, b 5.129, c 9.565, α 90.0, β 90.0, γ 90.0
Sr 4c 0.018 0.750 0.674
Sr 4c 0.151 0.750 0.078
Ge 4c 0.253 0.750 0.398
Sr has 4 or 5 Ge at 3.17–3.82 Å.
